# Excerpts of the magnetic runs: Ca3Cr2Ga2O3F18 (part 2 of 3)

These runs are our DFT code's, and start from VASP's structure. Unless another functional is named they are based on r²SCAN, with a Hubbard U where the polymorph has one.

The nominal charges in Ca3Cr2Ga2O3F18 are Ca +2, Cr +6, Ga +3, O -2 and F -1.



Our DFT code, high-frequency dielectric response in HSE06, polymorph S16
The run left the spins that it started with, so it sets no share of exact exchange, and the final method is HSE06+D4.

On the structure relaxed in HSE06+D4, polymorph S16 (28 atoms, P1, 13.741 Å³ an atom). The gaps are between the points of a coarse k-mesh, and so are upper limits
method and order        E (eV)        gap (eV)  net moment (μB)  moments (μB)
HSE06+D4, lowest order  -36045.95866  2.997     6.0              O +0.54,+0.57,-0.26 Cr +2.37,+0.89
runs in which some moments turned over or changed size, to under a third, and which so ended in another state than they started in: that relaxation

The lowest order's own cell after that relaxation, and its moments over 0.3 μB, polymorph S16. Some moments turned over or were lost in that relaxation, so this is no longer the lowest order
a =   6.9699   0.0137  -0.0016  (Å; length 6.970)
b =  -2.9685   6.6847  -0.0084  (Å; length 7.314)
c =  -2.4102  -1.1481   8.2526  (Å; length 8.674)
element  fractional position   moment (μB)
O        0.3015 0.7860 0.6763  +0.54
O        0.3655 0.7346 0.5776  +0.57
Cr       0.8047 0.7634 0.0157  +2.37
Cr       0.6626 0.3207 0.4552  +0.89

Our DFT code, HSE06+D4, polymorph S16: the lowest order once more, with slower mixing and whole bands filled, since none of the final hybrid runs ended in it. It is on the structure that r²SCAN+U+D4 relaxed, at 500 eV and on a 2×2×2 k-mesh
Crystal: 28 atoms, lattice volume = 382.644 Å³
Magnetization: 6.0000 μB (117.0000 up, 111.0000 down)
Absolute magnetization: 8.2821 μB (∫|ρ↑−ρ↓|, with the PAW one-centre terms)
E sigma→0 (E₀):  -36045.600336 eV
gap on that mesh (eV): 2.329
element  moment in r²SCAN+U (μB)  in HSE06 (μB)
O        +0.53                    +0.54
O        +0.56                    +0.57
O        -0.88                    -0.74
Cr       +2.40                    +2.39
Cr       +1.63                    +1.41

Starting structure, polymorph S28, as r²SCAN+rVV10 relaxed it
atoms  volume (Å³ an atom)
28     12.825

Our DFT code, linear response in r²SCAN+U, polymorph S28, in a first state, with U in = Cr 4.0 eV, cell repeated 1×1×1
Crystal: 28 atoms, lattice volume = 359.089 Å³
Cr (atom 24 and its equivalents): n₀ = 3.9392, χ₀ = -0.1611 eV⁻¹, χ = -0.1069 eV⁻¹, U = 3.149 eV
Cr (atom 25 and its equivalents): n₀ = 4.0240, χ₀ = -0.4303 eV⁻¹, χ = -0.1279 eV⁻¹, U = 5.492 eV

Our DFT code, linear response in r²SCAN+U, polymorph S28, in the lowest state of the search below, with U in = Cr 4.32 eV, cell repeated 1×1×1
Crystal: 28 atoms, lattice volume = 359.089 Å³
Cr (atom 24 and its equivalents): n₀ = 3.9303, χ₀ = -0.1591 eV⁻¹, χ = -0.1060 eV⁻¹, U = 3.149 eV
Cr (atom 25 and its equivalents): n₀ = 4.0182, χ₀ = -0.4250 eV⁻¹, χ = -0.1274 eV⁻¹, U = 5.496 eV

U by element, polymorph S28. The U used comes from the state before the last search, as the mean over that element's sites, and the last column is how far it moves when recalculated in that search's lowest state
element  U used (eV)  from             change (eV)
Cr       4.32         linear response  0.0

Occupation-matrix control in r²SCAN+U, polymorph S28, Cr with 0 electrons on one of the cell's two Cr ions, over which the whole cell's energy is shared, while the others start as they last ended: 1 of 1 starts converged (the shell has 1 high-spin filling), and the lowest 1 are listed
start           above lowest (eV an ion)  gap (eV)  moments (μB)
↑ none, ↓ none  0.0000                    1.83      O |m| 0.44 to 0.60 Cr +2.40,+1.11

Occupation-matrix control in r²SCAN+U, polymorph S28, Cr with 1 electrons on one of the cell's two Cr ions, over which the whole cell's energy is shared, while the others start as they last ended: 5 of 5 starts converged, and the lowest 5 end within 1 meV an ion of each other
above lowest (eV an ion)  gap (eV)  moments (μB)
0.0000                    1.84      O |m| 0.44 to 0.60 Cr +2.40,+1.11

Our DFT code, U-ramping in r²SCAN+U, polymorph S28 (some columns)
ramp step   1: up U = 0.0000 eV  F+E_penalty+E_count = -36116.96946637 eV  (n_scf = 26, accepted)
ramp step   2: up U = 0.2500 eV  F+E_penalty+E_count = -36116.59317865 eV  (n_scf = 12, accepted)
ramp step   3: up U = 0.5000 eV  F+E_penalty+E_count = -36116.21822245 eV  (n_scf = 12, accepted)
ramp step   4: up U = 1.0000 eV  F+E_penalty+E_count = -36115.47235603 eV  (n_scf = 13, accepted)
ramp step   5: up U = 1.5000 eV  F+E_penalty+E_count = -36114.73202456 eV  (n_scf = 13, accepted)
ramp step   6: up U = 2.2500 eV  F+E_penalty+E_count = -36113.63246723 eV  (n_scf = 14, accepted)
ramp step   7: up U = 3.0000 eV  F+E_penalty+E_count = -36112.54718215 eV  (n_scf = 15, accepted)
ramp step   8: up U = 3.7500 eV  F+E_penalty+E_count = -36111.47797640 eV  (n_scf = 15, accepted)
ramp step   9: up U = 4.3200 eV  F+E_penalty+E_count = -36110.67755013 eV  (n_scf = 16, accepted)

The routes to the ground state at that U, polymorph S28. Each is named for its start, which the run is free to leave. The fillings tried have the nominal charge's count of electrons, or one within an electron of it. Where none of them beat the state that the search began with, an element's lowest filling is that state's
route                          E (eV)        gap (eV)  moments (μB)
lowest of all                  -36110.67755  1.834     O +0.53,+0.60,-0.44 Cr +2.40,+1.11
each element's lowest filling  -36110.67755  1.832     O +0.53,+0.60,-0.44 Cr +2.40,+1.11
Our code's search              -36110.67755  1.834     O +0.53,+0.60,-0.44 Cr +2.40,+1.11
U-ramping                      -36110.67755  1.834     O +0.53,+0.60,-0.44 Cr +2.40,+1.11

The state that goes on, after relaxation of the cell and atoms in r²SCAN+U+D4, polymorph S28
state      atoms  volume (Å³ an atom)  space group  E (eV)        gap (eV)  moments (μB)
filling 1  28     13.01                P1           -36112.31694  1.434     O +0.53,+0.60,-0.65 Cr +2.42,+1.35

The primitive cell to which the supercells and wavevectors below refer, and its spins, polymorph S28
a =   7.2752  -0.0167  -0.0167  (Å; length 7.275)
b =  -2.4424   7.1239   0.0255  (Å; length 7.531)
c =  -2.0163  -1.9648   7.0333  (Å; length 7.576)
element  fractional position   moment (μB)
O        0.9419 0.9052 0.0370  +0.53
Cr       0.5997 0.1414 0.3246  +2.42
Cr       0.9617 0.3264 0.8377  +1.35

Collinear spin orders in r²SCAN+U, polymorph S28, with each oxygen molecule as one spin at its centre: the lowest 14 of 29, each against parallel spins in its own supercell (rows of the matrix on the primitive cell)
supercell    spins      above parallel (meV a primitive cell)  gap (eV)
101/010/003  uuuuddduu  0.380                                  1.44
101/010/002  uddduu     0.571                                  1.44
100/020/001  uddduu     0.790                                  1.44
200/010/001  uuuddd     0.858                                  1.44
101/011/002  uuuddd     1.194                                  1.44
100/010/002  uddduu     1.221                                  1.44
100/011/002  uuuddd     1.819                                  1.44
100/010/002  uudddu     2.104                                  1.44
200/010/001  ududud     2.619                                  1.44
100/011/002  ududud     2.899                                  1.44
101/010/002  uudddu     2.945                                  1.44
110/020/001  uudddu     3.252                                  1.44
100/010/001  udu        3.283                                  1.43
101/011/002  ududud     3.378                                  1.44

The order that is called the lowest from here on, polymorph S28
uuu in 100/010/001

Heisenberg fit, E = −Σ J s·s′ over pairs of unit spins within 7.0 Å, polymorph S28: 29 orders, rms energy 4.347 meV, rms miss of an order that is left out 0.075 meV
pair   distance (Å)  pairs a cell  J (meV)  error (meV)
Cr–Cr  3.80–3.80     1             1.042    0.012
Cr–Cr  5.19–5.19     1             0.254    0.012
Cr–Cr  5.81–5.81     1             0.111    0.013
Cr–Cr  6.16–6.16     1             0.051    0.012
Cr–O   3.57–3.57     1             1.805    0.013
Cr–O   4.06–4.06     1             0.226    0.013
Cr–O   4.26–4.26     1             0.316    0.013
Cr–O   4.87–4.87     1             -0.021   0.013
Cr–O   5.91–5.91     1             0.003    0.013
Cr–O   6.26–6.26     1             0.006    0.012
Cr–O   6.77–6.77     1             0.008    0.012
Cr–O   6.82–6.82     1             0.007    0.011

Our DFT code, HSE06, polymorph S28, the lowest order, run in supercell 101/010/003
Crystal: 84 atoms, lattice volume = 1092.823 Å³
Magnetization: 18.0000 μB (351.0000 up, 333.0000 down)
Absolute magnetization: 22.5507 μB (∫|ρ↑−ρ↓|, with the PAW one-centre terms)
E sigma→0 (E₀):  -108127.731054 eV

Our DFT code, HSE06, polymorph S28, a rival (uuuuddduu in 101/010/003), run in supercell 101/010/003
Crystal: 84 atoms, lattice volume = 1092.823 Å³
Magnetization: 6.0000 μB (345.0000 up, 339.0000 down)
Absolute magnetization: 22.5538 μB (∫|ρ↑−ρ↓|, with the PAW one-centre terms)
E sigma→0 (E₀):  -108127.730600 eV

That rival above the lowest order, polymorph S28. It is the closest among the orders that fit one supercell with the lowest, kept their moments before the hybrid and differ from it in the fitted pairs' alignments. The hybrid's difference is rounded to a hundredth of a meV
functional  meV a primitive cell
r²SCAN+U    0.380
HSE06       0.150

Classical Monte Carlo on the fitted couplings, without anisotropy, polymorph S28. The order parameter m is the root of the spins' share in their strongest wavevector, and the other columns are the largest cell's. χ is from the net moment's mean square with nothing subtracted, so in a cell with a net moment it grows with the cell
T (K)  m, 648 spins  m, 1536 spins  m, 4320 spins  C (k_B a spin)  χ (μB/T a spin)  net moment / saturation  wavevector
1.23   0.887         0.882          0.879          1.03            1.62e+03         0.877                    0 0 0
1.63   0.843         0.839          0.834          1.25            1.1e+03          0.832                    0 0 0
2.01   0.800         0.796          0.789          0.98            795              0.787                    0 0 0
2.67   0.711         0.705          0.697          1.26            465              0.693                    0 0 0
3.54   0.551         0.528          0.516          1.62            191              0.512                    0 0 0
4.7    0.219         0.166          0.111          1.12            3.08             0.070                    0.083 0 0
5.81   0.180         0.127          0.084          0.68            0.864            0.041                    0.083 0 0.9
7.72   0.158         0.110          0.070          0.57            0.33             0.029                    0.083 0 0

Peaks in that Monte Carlo, polymorph S28
spins  peak of m's variance (K)  maximum of smoothed C (K)  its height (k_B a spin)
648    4.12                      3.8                        1.46
1536   4.06                      3.54                       1.52
4320   3.94                      3.8                        1.78
peak of m's variance for 8 sets of couplings drawn from the fit's errors, each cooled through half as many temperatures, 648 spins (K): 4.16, 4.02, 3.97, 3.98, 4.16, 3.9, 4.13, 4.12
their standard deviation (K): 0.1
m at the lowest temperature (0.278 K), from the smallest cell to the largest: 0.976, 0.975, 0.974
the largest cell's strongest wavevector at the 39 temperatures below the peak: 0 0 0 at 39
its highest m there: 0.974

The lowest order after its own relaxation in r²SCAN+U+D4, polymorph S28
state         atoms  volume (Å³ an atom)  space group  E (eV)        gap (eV)  moments (μB)
lowest order  28     13.01                P1           -36112.31694  1.434     O +0.53,+0.60,-0.65 Cr +2.42,+1.35


Our DFT code, the lowest of the runs with spin–orbit coupling, polymorph S28. Fully relativistic potentials give this energy a zero of its own.
  R²SCAN+U gives a shell that isn't half full too little orbital moment, in an f shell by several times, so its orbital and total
  moments here are unreliable
Magnetization: |M| = 5.9984 μB,  M = (-0.6350, +5.9287, -0.6540) μB
E sigma→0 (E₀):  -36101.188961 eV
--- Hubbard shell moments (per corrected site; Tr N in electrons; μ in μ_B) ---
  shell 0 (Cr): Tr N=3.9127  μ_S=(-0.2986, +2.7875, -0.3077)  μ_L=(+0.0024, -0.0301, +0.0041)  μ=(-0.2962, +2.7574, -0.3036)
  shell 1 (Cr): Tr N=4.0042  μ_S=(-0.1951, +1.8216, -0.2009)  μ_L=(+0.0046, -0.0176, +0.0046)  μ=(-0.1905, +1.8040, -0.1963)



Our DFT code, high-frequency dielectric response in HSE06, polymorph S28
The run left the spins that it started with, so it sets no share of exact exchange, and the final method is HSE06+D4.

On the structure relaxed in HSE06+D4, polymorph S28 (28 atoms, P1, 13.186 Å³ an atom). The gaps are between the points of a coarse k-mesh, and so are upper limits
method and order        E (eV)        gap (eV)  net moment (μB)  moments (μB)
HSE06+D4, lowest order  -36046.16582  3.333     6.0              O +0.52,+0.58,-0.22 Cr +2.39,+0.85

The lowest order's own cell after that relaxation, and its moments over 0.3 μB, polymorph S28
a =   7.2642   0.0106   0.0573  (Å; length 7.264)
b =  -2.4118   7.1346  -0.0057  (Å; length 7.531)
c =  -1.9490  -1.9844   7.1013  (Å; length 7.627)
element  fractional position   moment (μB)
O        0.9530 0.9147 0.0371  +0.52
O        0.0483 0.8884 0.9364  +0.58
Cr       0.6015 0.1457 0.3241  +2.39
Cr       0.9616 0.3214 0.8405  +0.85

Starting structure, polymorph S31, as r²SCAN+rVV10 relaxed it
atoms  volume (Å³ an atom)
28     13.661

Our DFT code, linear response in r²SCAN+U, polymorph S31, in a first state, with U in = Cr 4.0 eV, cell repeated 1×1×1
Crystal: 28 atoms, lattice volume = 382.513 Å³
Cr (atom 24 and its equivalents): n₀ = 3.9666, χ₀ = -0.1604 eV⁻¹, χ = -0.1066 eV⁻¹, U = 3.147 eV
Cr (atom 25 and its equivalents): n₀ = 4.0391, χ₀ = -0.4258 eV⁻¹, χ = -0.1293 eV⁻¹, U = 5.384 eV

Our DFT code, linear response in r²SCAN+U, polymorph S31, in the lowest state of the search below, with U in = Cr 4.27 eV, cell repeated 1×1×1
Crystal: 28 atoms, lattice volume = 382.513 Å³
Cr (atom 24 and its equivalents): n₀ = 3.9591, χ₀ = -0.1587 eV⁻¹, χ = -0.1058 eV⁻¹, U = 3.147 eV
Cr (atom 25 and its equivalents): n₀ = 4.0342, χ₀ = -0.4230 eV⁻¹, χ = -0.1290 eV⁻¹, U = 5.388 eV

U by element, polymorph S31. The U used comes from the state before the last search, as the mean over that element's sites, and the last column is how far it moves when recalculated in that search's lowest state
element  U used (eV)  from             change (eV)
Cr       4.27         linear response  0.0

Occupation-matrix control in r²SCAN+U, polymorph S31, Cr with 0 electrons on one of the cell's two Cr ions, over which the whole cell's energy is shared, while the others start as they last ended: 1 of 1 starts converged (the shell has 1 high-spin filling), and the lowest 1 are listed. Heights are counted from the state that the search began with, which lies below them all
start           above lowest (eV an ion)  gap (eV)  moments (μB)
↑ none, ↓ none  0.0021                    1.52      O |m| 0.35 to 0.59 Cr -2.37,+1.01

Occupation-matrix control in r²SCAN+U, polymorph S31, Cr with 1 electrons on one of the cell's two Cr ions, over which the whole cell's energy is shared, while the others start as they last ended: 5 of 5 starts converged (the shell has 5 high-spin fillings), and the lowest 5 are listed
start            above lowest (eV an ion)  gap (eV)  moments (μB)
↑ xy, ↓ none     0.0000                    1.54      O |m| 0.35 to 0.59 Cr +2.37,+1.01
↑ yz, ↓ none     0.0000                    1.52      O |m| 0.36 to 0.59 Cr +2.37,+1.02
↑ xz, ↓ none     0.0000                    1.52      O |m| 0.36 to 0.59 Cr +2.37,+1.02
↑ x2-y2, ↓ none  0.0000                    1.53      O |m| 0.35 to 0.59 Cr +2.37,+1.01
↑ z2, ↓ none     0.0000                    1.53      O |m| 0.35 to 0.59 Cr +2.37,+1.01

Our DFT code, U-ramping in r²SCAN+U, polymorph S31 (some columns)
ramp step   1: up U = 0.0000 eV  F+E_penalty+E_count = -36117.10773366 eV  (n_scf = 25, accepted)
ramp step   2: up U = 0.2500 eV  F+E_penalty+E_count = -36116.72980931 eV  (n_scf = 12, accepted)
ramp step   3: up U = 0.5000 eV  F+E_penalty+E_count = -36116.35314975 eV  (n_scf = 12, accepted)
ramp step   4: up U = 1.0000 eV  F+E_penalty+E_count = -36115.60363232 eV  (n_scf = 12, accepted)
ramp step   5: up U = 1.5000 eV  F+E_penalty+E_count = -36114.85923540 eV  (n_scf = 12, accepted)
ramp step   6: up U = 2.2500 eV  F+E_penalty+E_count = -36113.75249806 eV  (n_scf = 14, accepted)
ramp step   7: up U = 3.0000 eV  F+E_penalty+E_count = -36112.65816442 eV  (n_scf = 14, accepted)
ramp step   8: up U = 3.7500 eV  F+E_penalty+E_count = -36111.57721757 eV  (n_scf = 15, accepted)
ramp step   9: up U = 4.2700 eV  F+E_penalty+E_count = -36110.83636041 eV  (n_scf = 15, accepted)

The routes to the ground state at that U, polymorph S31. Each is named for its start, which the run is free to leave. The fillings tried have the nominal charge's count of electrons, or one within an electron of it. Where none of them beat the state that the search began with, an element's lowest filling is that state's
route                          E (eV)        gap (eV)  moments (μB)
lowest of all                  -36110.83636  1.525     O +0.56,+0.59,-0.36 Cr +2.37,+1.02
each element's lowest filling  -36110.83636  1.522     O +0.56,+0.59,-0.36 Cr +2.37,+1.02
Our code's search              -36110.83636  1.526     O +0.56,+0.59,-0.36 Cr +2.37,+1.02
U-ramping                      -36110.83636  1.525     O +0.56,+0.59,-0.36 Cr +2.37,+1.02

The state that goes on, after relaxation of the cell and atoms in r²SCAN+U+D4, polymorph S31
state      atoms  volume (Å³ an atom)  space group  E (eV)        gap (eV)  moments (μB)
filling 1  28     13.846               P1           -36112.34986  1.278     O +0.55,+0.58,-0.40 Cr +2.39,+1.07

The primitive cell to which the supercells and wavevectors below refer, and its spins, polymorph S31
a =   6.7619   0.0110   0.0061  (Å; length 6.762)
b =  -2.8880   6.7670   0.0109  (Å; length 7.358)
c =  -2.3207  -1.9142   8.4609  (Å; length 8.980)
element  fractional position   moment (μB)
O        0.3063 0.7205 0.6617  +0.55
Cr       0.0043 0.4441 0.0497  +2.39
Cr       0.5783 0.3331 0.3812  +1.07

Collinear spin orders in r²SCAN+U, polymorph S31, with each oxygen molecule as one spin at its centre: the lowest 14 of 32, each against parallel spins in its own supercell (rows of the matrix on the primitive cell)
supercell    spins      above parallel (meV a primitive cell)  gap (eV)
100/020/001  uddduu     -0.015                                 1.28
100/030/001  uuuduuudd  -0.009                                 1.28
100/011/002  uddduu     0.024                                  1.28
100/010/003  uuuuuuddd  0.028                                  1.28
100/010/002  uuuddd     0.041                                  1.28
101/010/002  uuuduu     0.108                                  1.28
100/030/001  uuuuuuddd  0.189                                  1.28
100/010/001  udd        0.221                                  1.28
100/011/002  uuuddd     0.273                                  1.28
101/011/002  uddduu     0.743                                  1.28
200/010/001  uuuddd     0.782                                  1.28
101/010/002  uuuddd     0.812                                  1.28
101/010/002  uuuudd     0.870                                  1.28
200/010/001  uuuudd     0.883                                  1.28

The order that is called the lowest from here on, polymorph S31
uuu in 100/010/001
It lies 0.015 meV a primitive cell above uddduu in 100/020/001, and is taken because a near-tie goes to the earlier supercell in a fixed list, and to parallel spins.

Heisenberg fit, E = −Σ J s·s′ over pairs of unit spins within 7.03 Å, polymorph S31: 32 orders, rms energy 1.386 meV, rms miss of an order that is left out 0.097 meV
pair   distance (Å)  pairs a cell  J (meV)  error (meV)
Cr–Cr  4.57–4.57     1             0.358    0.015
Cr–Cr  4.64–4.64     1             0.696    0.017
Cr–Cr  5.77–5.77     1             0.013    0.016
Cr–Cr  6.10–6.10     1             0.005    0.016
Cr–Cr  6.76–6.76     2             0.012    0.009
Cr–O   4.40–4.40     1             -0.001   0.016
Cr–O   4.71–4.71     1             -0.034   0.017
Cr–O   4.78–4.80     2             0.068    0.011
Cr–O   5.26–5.26     1             0.005    0.016
Cr–O   5.68–5.68     1             0.002    0.016
Cr–O   6.64–6.64     1             -0.011   0.015
O–O    6.76–6.76     1             0.001    0.017

Our DFT code, HSE06, polymorph S31, the lowest order, run in supercell 100/020/001
Crystal: 56 atoms, lattice volume = 775.382 Å³
Magnetization: 12.0000 μB (234.0000 up, 222.0000 down)
Absolute magnetization: 13.9337 μB (∫|ρ↑−ρ↓|, with the PAW one-centre terms)
E sigma→0 (E₀):  -72085.934657 eV

Our DFT code, HSE06, polymorph S31, a rival (uddduu in 100/020/001), run in supercell 100/020/001
Crystal: 56 atoms, lattice volume = 775.382 Å³
Magnetization: 0.0000 μB (228.0000 up, 228.0000 down)
Absolute magnetization: 13.9332 μB (∫|ρ↑−ρ↓|, with the PAW one-centre terms)
E sigma→0 (E₀):  -72085.934718 eV

That rival above the lowest order, polymorph S31. It is the closest among the orders that fit one supercell with the lowest, kept their moments before the hybrid and differ from it in the fitted pairs' alignments. The hybrid's difference is rounded to a hundredth of a meV
functional  meV a primitive cell
r²SCAN+U    -0.015
HSE06       -0.030

Classical Monte Carlo on the fitted couplings, without anisotropy, polymorph S31. The order parameter m is the root of the spins' share in their strongest wavevector, and the other columns are the largest cell's. χ is from the net moment's mean square with nothing subtracted, so in a cell with a net moment it grows with the cell
T (K)  m, 432 spins  m, 1440 spins  m, 5040 spins  C (k_B a spin)  χ (μB/T a spin)  net moment / saturation  wavevector
0.25   0.831         0.836          0.831          0.88            7.52e+03         0.843                    0 0 0
0.331  0.775         0.776          0.768          1.00            4.86e+03         0.780                    0 0 0
0.44   0.692         0.714          0.705          1.05            3.09e+03         0.717                    0 0 0
0.583  0.536         0.604          0.576          0.86            1.55e+03         0.584                    0 0 0
0.774  0.424         0.446          0.389          0.91            529              0.392                    0 0 0
1.03   0.314         0.221          0.149          0.77            17.3             0.077                    0 0 0.1
1.36   0.272         0.176          0.103          0.74            4.67             0.046                    0 0.083 0
1.81   0.240         0.145          0.084          0.61            2.25             0.036                    0 0.083 0.9

Peaks in that Monte Carlo, polymorph S31
spins  peak of m's variance (K)  maximum of smoothed C (K)  its height (k_B a spin)
432    0.69                      0.233                      1.11
1440   0.74                      0.309                      1.08
5040   0.79                      0.287                      1.16
peak of m's variance for 8 sets of couplings drawn from the fit's errors, each cooled through half as many temperatures, 432 spins (K): 0.37, 0.78, 1.0, 0.8, 0.31, 0.41, 0.53, 0.61
their standard deviation (K): 0.24
m at the lowest temperature (0.0927 K), from the smallest cell to the largest: 0.936, 0.938, 0.936
the largest cell's strongest wavevector at the 31 temperatures below the peak: 0 0 0 at 31
its highest m there: 0.936

The lowest order after its own relaxation in r²SCAN+U+D4, polymorph S31
state         atoms  volume (Å³ an atom)  space group  E (eV)        gap (eV)  moments (μB)
lowest order  28     13.846               P1           -36112.34986  1.279     O +0.55,+0.58,-0.40 Cr +2.39,+1.07


Our DFT code, the lowest of the runs with spin–orbit coupling, polymorph S31. Fully relativistic potentials give this energy a zero of its own.
  R²SCAN+U gives a shell that isn't half full too little orbital moment, in an f shell by several times, so its orbital and total
  moments here are unreliable
Magnetization: |M| = 5.9984 μB,  M = (-3.9674, -3.1838, -3.1787) μB
E sigma→0 (E₀):  -36101.309696 eV
--- Hubbard shell moments (per corrected site; Tr N in electrons; μ in μ_B) ---
  shell 0 (Cr): Tr N=3.9465  μ_S=(-1.8603, -1.4930, -1.4904)  μ_L=(+0.0200, +0.0159, +0.0161)  μ=(-1.8404, -1.4770, -1.4744)
  shell 1 (Cr): Tr N=4.0262  μ_S=(-0.9805, -0.7869, -0.7856)  μ_L=(+0.0092, +0.0043, +0.0091)  μ=(-0.9714, -0.7825, -0.7765)



Our DFT code, high-frequency dielectric tensor by linear response in HSE06, polymorph S31, and the hybrid's share of exact exchange
  2.099   -0.011    0.008
 -0.011    2.064   -0.060
  0.008   -0.060    2.120
3 / trace = 3 / 6.282 = 0.478


Starting structure, polymorph S41, as r²SCAN+rVV10 relaxed it
atoms  volume (Å³ an atom)
56     13.575

Our DFT code, linear response in r²SCAN+U, polymorph S41, in a first state, with U in = Cr 4.0 eV, cell repeated 1×1×1
Crystal: 56 atoms, lattice volume = 760.193 Å³
Cr (atom 48 and its equivalents): n₀ = 3.9671, χ₀ = -0.1601 eV⁻¹, χ = -0.1065 eV⁻¹, U = 3.147 eV
Cr (atom 49 and its equivalents): n₀ = 4.0391, χ₀ = -0.4285 eV⁻¹, χ = -0.1293 eV⁻¹, U = 5.401 eV
Cr (atom 50 and its equivalents): n₀ = 3.9568, χ₀ = -0.1609 eV⁻¹, χ = -0.1070 eV⁻¹, U = 3.131 eV
Cr (atom 51 and its equivalents): n₀ = 4.0372, χ₀ = -0.4290 eV⁻¹, χ = -0.1274 eV⁻¹, U = 5.516 eV

Our DFT code, linear response in r²SCAN+U, polymorph S41, in the lowest state of the search below, with U in = Cr 4.3 eV, cell repeated 1×1×1
Crystal: 56 atoms, lattice volume = 760.193 Å³
Cr (atom 48 and its equivalents): n₀ = 3.9588, χ₀ = -0.1583 eV⁻¹, χ = -0.1056 eV⁻¹, U = 3.147 eV
Cr (atom 49 and its equivalents): n₀ = 4.0336, χ₀ = -0.4252 eV⁻¹, χ = -0.1289 eV⁻¹, U = 5.407 eV
Cr (atom 50 and its equivalents): n₀ = 3.9485, χ₀ = -0.1590 eV⁻¹, χ = -0.1061 eV⁻¹, U = 3.131 eV
Cr (atom 51 and its equivalents): n₀ = 4.0319, χ₀ = -0.4214 eV⁻¹, χ = -0.1268 eV⁻¹, U = 5.510 eV

U by element, polymorph S41. The U used comes from the state before the last search, as the mean over that element's sites, and the last column is how far it moves when recalculated in that search's lowest state
element  U used (eV)  from             change (eV)
Cr       4.3          linear response  0.0

Occupation-matrix control in r²SCAN+U, polymorph S41, Cr with 0 electrons on two of the cell's four Cr ions, over which the whole cell's energy is shared, while the others start as they last ended: 1 of 1 starts converged (the shell has 1 high-spin filling), and the lowest 1 are listed. Heights are counted from the state that the search began with, which lies below them all
start           above lowest (eV an ion)  gap (eV)  moments (μB)
↑ none, ↓ none  1.5434                    1.04      O |m| 0.00 to 0.58 Cr |m| 0.79 to 1.18

Occupation-matrix control in r²SCAN+U, polymorph S41, Cr with 1 electrons on two of the cell's four Cr ions, over which the whole cell's energy is shared, while the others start as they last ended: 5 of 5 starts converged (the shell has 5 high-spin fillings), and the lowest 5 are listed
start            above lowest (eV an ion)  gap (eV)  moments (μB)
↑ xy, ↓ none     0.0000                    1.06      O |m| 0.36 to 0.59 Cr |m| 1.02 to 2.38
↑ xz, ↓ none     0.0000                    1.06      O |m| 0.36 to 0.59 Cr |m| 1.03 to 2.38
↑ yz, ↓ none     0.0000                    1.06      O |m| 0.36 to 0.59 Cr |m| 1.03 to 2.38
↑ z2, ↓ none     0.0000                    1.06      O |m| 0.36 to 0.59 Cr |m| 1.02 to 2.38
↑ x2-y2, ↓ none  0.8945                    0.10      O |m| 0.10 to 0.59 Cr |m| 0.87 to 2.38

Our DFT code, U-ramping in r²SCAN+U, polymorph S41 (some columns)
ramp step   1: up U = 0.0000 eV  F+E_penalty+E_count = -72234.08969485 eV  (n_scf = 29, accepted)
ramp step   2: up U = 0.2500 eV  F+E_penalty+E_count = -72233.33519515 eV  (n_scf = 13, accepted)
ramp step   3: up U = 0.5000 eV  F+E_penalty+E_count = -72232.58338573 eV  (n_scf = 14, accepted)
ramp step   4: up U = 1.0000 eV  F+E_penalty+E_count = -72231.08792928 eV  (n_scf = 16, accepted)
ramp step   5: up U = 1.5000 eV  F+E_penalty+E_count = -72229.60363281 eV  (n_scf = 16, accepted)
ramp step   6: up U = 2.2500 eV  F+E_penalty+E_count = -72227.39924114 eV  (n_scf = 18, accepted)
ramp step   7: up U = 3.0000 eV  F+E_penalty+E_count = -72225.22355062 eV  (n_scf = 18, accepted)
ramp step   8: up U = 3.7500 eV  F+E_penalty+E_count = -72223.07989710 eV  (n_scf = 17, accepted)
ramp step   9: up U = 4.3000 eV  F+E_penalty+E_count = -72221.53055812 eV  (n_scf = 18, accepted)

The routes to the ground state at that U, polymorph S41. Each is named for its start, which the run is free to leave. The fillings tried have the nominal charge's count of electrons, or one within an electron of it. Where none of them beat the state that the search began with, an element's lowest filling is that state's
route                          E (eV)        gap (eV)  moments (μB)
lowest of all                  -72221.53056  1.061     O +0.56,+0.58,-0.36,+0.54,+0.59,-0.51 Cr +2.37,+1.03,+2.38,+1.18
each element's lowest filling  -72221.53054  1.063     O +0.56,+0.58,-0.36,+0.54,+0.59,-0.51 Cr +2.37,+1.03,+2.38,+1.18
Our code's search              -72221.53056  1.061     O +0.56,+0.58,-0.36,+0.54,+0.59,-0.51 Cr +2.37,+1.03,+2.38,+1.18
U-ramping                      -72221.53056  1.061     O +0.56,+0.58,-0.36,+0.54,+0.59,-0.51 Cr +2.37,+1.03,+2.38,+1.18

The state that goes on, after relaxation of the cell and atoms in r²SCAN+U+D4, polymorph S41
state      atoms  volume (Å³ an atom)  space group  E (eV)        gap (eV)  moments (μB)
filling 1  56     13.747               P1           -72224.54594  0.572     O +0.56,+0.58,-0.41,+0.54,+0.59,-0.86 Cr +2.38,+1.08,+2.40,+1.59

The primitive cell to which the supercells and wavevectors below refer, and its spins, polymorph S41
a =   6.8777  -0.0043   0.0065  (Å; length 6.878)
b =   2.8775   6.7071  -0.0238  (Å; length 7.298)
c =   1.9863   3.0111  16.6734  (Å; length 17.059)
element  fractional position   moment (μB)
O        0.0016 0.7986 0.6925  +0.56
O        0.5358 0.7608 0.1674  +0.54
Cr       0.0251 0.4499 0.9727  +2.38
Cr       0.6120 0.3349 0.7956  +1.08
Cr       0.5520 0.4309 0.4590  +2.40
Cr       0.0771 0.2941 0.2754  +1.58

Collinear spin orders in r²SCAN+U, polymorph S41, with each oxygen molecule as one spin at its centre: the lowest 14 of 38, each against parallel spins in its own supercell (rows of the matrix on the primitive cell)
supercell    spins         above parallel (meV a primitive cell)  gap (eV)
100/010/002  uduudddudduu  0.003                                  0.57
100/010/002  uuuuuudddddd  0.158                                  0.57
100/010/001  uduudd        0.159                                  0.57
101/011/002  uuuuududuudu  1.429                                  0.58
100/010/001  uddudd        2.570                                  0.58
100/010/001  uuduuu        2.698                                  0.58
101/010/002  udddduduuuud  3.229                                  0.58
110/020/001  uddududuuuud  3.510                                  0.57
101/011/002  uuuuuddddddu  4.338                                  0.57
110/020/001  uduudududdud  4.343                                  0.57
110/020/001  uuuuuddddddu  4.490                                  0.57
101/011/002  uduudududdud  4.496                                  0.57
100/010/001  uudddu        6.651                                  0.55
101/010/002  uuudddddduuu  6.907                                  0.56

The order that is called the lowest from here on, polymorph S41
uuuuuu in 100/010/001

